# Excerpts of the DFT runs: Mg5Sb4S2O9

Calculated with VASP (r²SCAN+rVV10).

The nominal charges in Mg5Sb4S2O9 are Mg +2, Sb +3, S -2 and O -2.

VASP, the last line of OSZICAR for every state that had DFT:
polymorph S1, state S1, 40 atoms: 1 F= -.45805163E+03 E0= -.45805163E+03  d E =-.321557E-12
    E0 / atoms = -458.05163 / 40 = -11.45129 eV
polymorph F1, state F1-1, 20 atoms: 1 F= -.22885493E+03 E0= -.22885493E+03  d E =-.104484E-22
    E0 / atoms = -228.85493 / 20 = -11.44275 eV
polymorph S11, state S11, 20 atoms: 1 F= -.22885040E+03 E0= -.22885040E+03  d E =-.754980E-20
    E0 / atoms = -228.85040 / 20 = -11.44252 eV
polymorph F3, state F3-1, 20 atoms: 1 F= -.22885036E+03 E0= -.22885036E+03  d E =-.300525E-22
    E0 / atoms = -228.85036 / 20 = -11.44252 eV
polymorph F3, state F3-2, 20 atoms: 1 F= -.22881718E+03 E0= -.22881718E+03  d E =-.215540E-23
    E0 / atoms = -228.81718 / 20 = -11.44086 eV
polymorph F3, state F3-5, 40 atoms: 1 F= -.45733187E+03 E0= -.45733187E+03  d E =-.118315E-23
    E0 / atoms = -457.33187 / 40 = -11.43330 eV
polymorph F1, state F1-SQS, 40 atoms: 1 F= -.45547638E+03 E0= -.45547638E+03  d E =-.366728E-30
    E0 / atoms = -455.47638 / 40 = -11.38691 eV
The same for the competing phases that are in no reaction up to 1200 K:
Sb, 2 atoms: 1 F= -.50660284E+02 E0= -.50659937E+02  d E =-.695188E-03
    E0 / atoms = -50.65994 / 2 = -25.32997 eV
O2S (a lone molecule), 3 atoms: 1 F= -.22105263E+02 E0= -.22105263E+02  d E =-.892173E-28
    E0 / atoms = -22.10526 / 3 = -7.36842 eV

VASP's OSZICAR for state S1:
       N       E                     dE             d eps       ncg     rms          rms(c)
DAV:   1    -0.470131620651E+03   -0.47013E+03   -0.86424E+01  9736   0.854E+01    0.215E+01
DAV:   2    -0.457561442209E+03    0.12570E+02   -0.33055E+01  9792   0.796E+01    0.502E+00
DAV:   3    -0.458177524693E+03   -0.61608E+00   -0.98980E+00 10192   0.147E+01    0.355E+00
DAV:   4    -0.458051566310E+03    0.12596E+00   -0.71768E-01  9856   0.103E+01    0.159E+00
DAV:   5    -0.458050162834E+03    0.14035E-02   -0.11034E-01 10160   0.262E+00    0.659E-01
DAV:   6    -0.458051656137E+03   -0.14933E-02   -0.34672E-02 10136   0.203E+00    0.230E-01
DAV:   7    -0.458051671055E+03   -0.14918E-04   -0.52464E-03  9768   0.730E-01    0.104E-01
DAV:   8    -0.458051658234E+03    0.12820E-04   -0.60496E-04  9816   0.289E-01    0.591E-02
DAV:   9    -0.458051632884E+03    0.25350E-04   -0.35119E-04  8608   0.166E-01    0.224E-02
DAV:  10    -0.458051629319E+03    0.35654E-05   -0.12350E-05  4352   0.885E-02
   1 F= -.45805163E+03 E0= -.45805163E+03  d E =-.321557E-12

VASP's OUTCAR for state S1, positions and forces, with the atoms in the order O O O O O O O O O O O O O O O O O O Mg Mg Mg Mg Mg Mg Mg Mg Mg Mg S S S S Sb Sb Sb Sb Sb Sb Sb Sb:
 POSITION                                       TOTAL-FORCE (eV/Angst)
 -----------------------------------------------------------------------------------
     -3.11203      3.04376      8.56339         0.003279      0.011440     -0.002335
      4.23256      3.82345      6.06448         0.004073      0.006855      0.003176
     -0.24035      3.04471      9.55711         0.007486      0.005935      0.006193
     -1.11465      3.41531      6.69463        -0.005816      0.004253      0.003847
      1.86274      3.44147      7.93922        -0.005099     -0.006408      0.010098
      3.14578      0.87676      8.65417        -0.005576      0.000392     -0.008009
      0.16848      0.81836      7.72227        -0.005152     -0.007675     -0.009523
     -2.02505      0.86676      9.81121         0.006152     -0.012692      0.002896
      1.93920      1.76986      5.77906        -0.007160     -0.007381     -0.001018
      5.46331      4.95221      0.36132        -0.006152      0.012692     -0.002896
      1.49905      4.04912      4.39348         0.007160      0.007381      0.001018
      0.29247      4.94222      1.51837         0.005576     -0.000392      0.008009
      3.26978      5.00062      2.45027         0.005152      0.007675      0.009523
      6.55028      2.77522      1.60915        -0.003279     -0.011440      0.002335
      4.55290      2.40366      3.47791         0.005816     -0.004253     -0.003847
      1.57552      2.37750      2.23332         0.005099      0.006408     -0.010098
     -0.79431      1.99553      4.10806        -0.004073     -0.006855     -0.003176
      3.67860      2.77427      0.61543        -0.007486     -0.005935     -0.006193
     -0.70845      3.98294      0.00030         0.000000     -0.000000     -0.000000
      3.37911      2.34824      7.20303         0.003851     -0.000138     -0.002442
      0.84125      3.58073      6.24250         0.002136      0.001736     -0.001024
     -1.39541      1.93179      8.18327        -0.003092      0.000408     -0.000943
      1.32067      1.43173      9.16389         0.003266      0.007162      0.003517
     -2.26759      2.90646      5.08673         0.000000     -0.000000     -0.000000
      4.83367      3.88718      1.98927         0.003092     -0.000408      0.000943
      2.11759      4.38724      1.00865        -0.003266     -0.007162     -0.003517
      0.05914      3.47073      2.96951        -0.003851      0.000138      0.002442
      2.59701      2.23825      3.93003        -0.002136     -0.001736      0.001024
      5.17370      0.51726      6.27017         0.000619     -0.000669      0.004313
      0.74002      6.29056      6.87711         0.010317      0.001727      0.005434
     -1.73545      5.30172      3.90237        -0.000619      0.000669     -0.004313
      2.69823     -0.47158      3.29543        -0.010317     -0.001727     -0.005434
      1.31017      4.23408      9.63896         0.005069     -0.004648     -0.003081
      0.67159      0.22650      5.94418         0.006649      0.019839      0.011293
      4.10495     -0.71796      8.02131        -0.012851      0.012128      0.004769
     -2.56888      4.57365      7.46477         0.002890     -0.013485      0.002508
      2.76666      5.59247      4.22836        -0.006649     -0.019839     -0.011293
      2.12808      1.58490      0.53358        -0.005069      0.004648      0.003081
      6.00713      1.24532      2.70777        -0.002890      0.013485     -0.002508
     -0.66670      6.53693      2.15123         0.012851     -0.012128     -0.004769
 -----------------------------------------------------------------------------------
    total drift:                                0.000000      0.000000     -0.000000
